# Searches of neighbouring compositions: Mg2SbP3O12

DFT here is VASP in r²SCAN+rVV10. “The potential” is a learned interatomic potential.

MgSbPO5, as DFT relaxed it:
P-1; a 5.147, b 6.482, c 6.600, α 110.3, β 107.4, γ 97.0
Mg 2i 0.172 0.132 0.779
Sb 2i 0.604 0.266 0.545
P 2i 0.160 0.682 0.885
O 2i 0.239 0.001 0.455
O 2i 0.918 0.574 0.281
O 2i 0.596 0.279 0.889
O 2i 0.267 0.831 0.773
O 2i 0.902 0.743 0.930
Mg has 6 O at 1.98–2.16 Å; Sb has 5 O at 2.00–2.31 Å; P has 4 O at 1.51–1.56 Å.

The relaxation of MgSbPO5 on the coarser k-mesh, printed by the script:
step   energy/eV  volume/Å³  force/(eV/Å)  pressure/GPa  cycles
   1  -172.64729    190.436        0.5423          1.57      10
   2  -172.63163    194.268        0.5597         0.059      12
   3  -172.67057    190.767        0.0341         0.038      10
   4   -172.6711    190.731        0.0168        -0.006       9

VASP's OSZICAR for MgSbPO5, on the final 5×4×4 k-mesh:
       N       E                     dE             d eps       ncg     rms          rms(c)
DAV:   1    -0.172646842651E+03   -0.17265E+03   -0.32203E+00 10664   0.211E+01    0.177E+00
DAV:   2    -0.172672403713E+03   -0.25561E-01   -0.50064E-01 11328   0.623E+00    0.142E+00
DAV:   3    -0.172671234635E+03    0.11691E-02   -0.55094E-02 12112   0.152E+00    0.684E-01
DAV:   4    -0.172671316445E+03   -0.81810E-04   -0.50292E-03 11872   0.851E-01    0.311E-01
DAV:   5    -0.172671291123E+03    0.25322E-04   -0.11305E-03 11768   0.260E-01    0.668E-02
DAV:   6    -0.172671287596E+03    0.35274E-05   -0.25396E-04 11200   0.211E-01    0.482E-02
DAV:   7    -0.172671272282E+03    0.15314E-04   -0.46713E-05  9448   0.823E-02    0.243E-02
DAV:   8    -0.172671265120E+03    0.71622E-05   -0.14355E-05  6528   0.690E-02    0.523E-03
DAV:   9    -0.172671264232E+03    0.88733E-06   -0.54676E-06  5712   0.471E-02
   1 F= -.17267126E+03 E0= -.17267126E+03  d E =-.113286E-18

Mg2SbP3O11, as DFT relaxed it:
P1; a 4.595, b 5.161, c 8.589, α 91.8, β 101.0, γ 97.9
Mg 0.664 0.325 0.530
Mg 0.934 0.186 0.885
Sb 0.007 0.733 0.181
P 0.570 0.182 0.176
P 0.134 0.902 0.593
P 0.484 0.630 0.846
O 0.746 0.306 0.057
O 0.556 0.393 0.298
O 0.252 0.053 0.086
O 0.980 0.632 0.535
O 0.938 0.082 0.658
O 0.591 0.434 0.744
O 0.726 0.960 0.258
O 0.383 0.872 0.750
O 0.756 0.796 0.960
O 0.235 0.517 0.926
O 0.305 0.037 0.478
Mg has 5 or 6 O at 1.97–2.35 Å; Sb has 3 O at 2.04–2.14 Å; P has 4 O at 1.50–1.62 Å.

The relaxation of Mg2SbP3O11 on the coarser k-mesh, printed by the script:
step   energy/eV  volume/Å³  force/(eV/Å)  pressure/GPa  cycles
   1  -166.13708    198.847         0.599         1.396      10
   2   -166.1268    194.893        0.6006         2.357      11
   3   -166.1582    198.402        0.0835         -0.12      12
   4  -166.15514    197.493        0.0815         0.022       9
   5  -166.15948    197.741        0.0185         0.082      10

VASP's OSZICAR for Mg2SbP3O11, on the final 5×5×3 k-mesh:
       N       E                     dE             d eps       ncg     rms          rms(c)
DAV:   1    -0.166162068514E+03   -0.16616E+03   -0.34066E+00  9368   0.207E+01    0.201E+00
DAV:   2    -0.166159769866E+03    0.22986E-02   -0.24851E-01  9440   0.455E+00    0.151E+00
DAV:   3    -0.166161944025E+03   -0.21742E-02   -0.82753E-02 10504   0.238E+00    0.500E-01
DAV:   4    -0.166159542660E+03    0.24014E-02   -0.13804E-02 10088   0.141E+00    0.318E-01
DAV:   5    -0.166159694655E+03   -0.15199E-03   -0.28608E-03  8976   0.334E-01    0.946E-02
DAV:   6    -0.166159558106E+03    0.13655E-03   -0.46998E-04 10648   0.338E-01    0.599E-02
DAV:   7    -0.166159562914E+03   -0.48080E-05   -0.19197E-04  8720   0.818E-02    0.341E-02
DAV:   8    -0.166159550830E+03    0.12084E-04   -0.11685E-05  6136   0.685E-02    0.156E-02
DAV:   9    -0.166159546314E+03    0.45162E-05   -0.27867E-05  7832   0.452E-02
   1 F= -.16615955E+03 E0= -.16615955E+03  d E =-.149552E-11

MgSbPO6, as DFT relaxed it:
P-1; a 5.052, b 6.407, c 7.124, α 68.6, β 87.6, γ 74.1
Mg 2i 0.191 0.833 0.413
Sb 2i 0.201 0.147 0.957
P 2i 0.263 0.360 0.291
O 2i 0.151 0.162 0.427
O 2i 0.954 0.399 0.723
O 2i 0.081 0.938 0.851
O 2i 0.457 0.880 0.181
O 2i 0.730 0.630 0.932
O 2i 0.468 0.638 0.634
Mg has 6 O at 1.95–2.32 Å; Sb has 6 O at 1.95–2.03 Å; P has 4 O at 1.49–1.60 Å.

The relaxation of MgSbPO6 on the coarser k-mesh, printed by the script:
step   energy/eV  volume/Å³  force/(eV/Å)  pressure/GPa  cycles
   1  -186.80532    205.862        0.4565         2.579       8
   2  -186.78771    201.769        0.4612         3.903       9
   3  -186.84781    206.226          0.04        -0.168      13
   4   -186.8484    205.958        0.0203         0.056      10
   5  -186.84864    206.096        0.0014         0.028      11

VASP's OSZICAR for MgSbPO6, on the final 5×4×4 k-mesh:
       N       E                     dE             d eps       ncg     rms          rms(c)
DAV:   1    -0.186891711288E+03   -0.18689E+03   -0.33317E+00 13544   0.209E+01    0.263E+00
DAV:   2    -0.186849021732E+03    0.42690E-01   -0.27642E-01 13056   0.646E+00    0.158E+00
DAV:   3    -0.186849035716E+03   -0.13984E-04   -0.67983E-02 13280   0.237E+00    0.890E-01
DAV:   4    -0.186848706748E+03    0.32897E-03   -0.83083E-03 13320   0.135E+00    0.416E-01
DAV:   5    -0.186848808696E+03   -0.10195E-03   -0.80889E-04 13312   0.535E-01    0.590E-02
DAV:   6    -0.186848761268E+03    0.47428E-04   -0.14284E-04 12616   0.126E-01    0.628E-02
DAV:   7    -0.186848760702E+03    0.56606E-06   -0.99096E-06  7504   0.443E-02
   1 F= -.18684876E+03 E0= -.18684876E+03  d E =-.363853E-31

MgSb2P4O16, as DFT relaxed it:
P1; a 4.923, b 8.031, c 8.242, α 69.7, β 81.2, γ 88.9
Mg 0.629 0.201 0.113
Sb 0.996 0.523 0.514
Sb 0.384 0.861 0.927
P 0.435 0.529 0.789
P 0.559 0.514 0.255
P 0.928 0.123 0.767
P 0.086 0.905 0.224
O 0.744 0.571 0.702
O 0.251 0.469 0.333
O 0.319 0.711 0.793
O 0.701 0.356 0.236
O 0.403 0.388 0.964
O 0.575 0.667 0.076
O 0.893 0.266 0.590
O 0.147 0.770 0.401
O 0.874 0.194 0.911
O 0.371 0.998 0.113
O 0.739 0.960 0.790
O 0.038 0.803 0.096
O 0.282 0.475 0.664
O 0.695 0.589 0.375
O 0.226 0.055 0.749
O 0.866 0.021 0.257
Mg has 5 O at 1.91–2.08 Å; Sb has 6 O at 1.94–2.16 Å; P has 4 O at 1.47–1.59 Å.

The relaxation of MgSb2P4O16 on the coarser k-mesh, printed by the script:
step   energy/eV  volume/Å³  force/(eV/Å)  pressure/GPa  cycles
   1  -232.40932    301.219        0.4164         2.546       8
   2  -232.39757    295.222        0.4276          3.23      12
   3  -232.46966    301.875        0.0779         -0.22      13
   4  -232.46924     301.78        0.0395        -0.068      10

VASP's OSZICAR for MgSb2P4O16, on the final 5×3×3 k-mesh:
       N       E                     dE             d eps       ncg     rms          rms(c)
DAV:   1    -0.232610168989E+03   -0.23261E+03   -0.47481E+00  9040   0.182E+01    0.367E+00
DAV:   2    -0.232470602790E+03    0.13957E+00   -0.69834E-01  9016   0.937E+00    0.200E+00
DAV:   3    -0.232469654425E+03    0.94836E-03   -0.15227E-01  9240   0.335E+00    0.126E+00
DAV:   4    -0.232470051000E+03   -0.39658E-03   -0.16765E-02  9232   0.138E+00    0.625E-01
DAV:   5    -0.232470219788E+03   -0.16879E-03   -0.32499E-03  9184   0.788E-01    0.108E-01
DAV:   6    -0.232470095068E+03    0.12472E-03   -0.49190E-04  9176   0.210E-01    0.999E-02
DAV:   7    -0.232470108013E+03   -0.12945E-04   -0.60317E-05  6936   0.470E-02    0.595E-02
DAV:   8    -0.232470107329E+03    0.68420E-06   -0.53587E-06  4416   0.594E-02
   1 F= -.23247011E+03 E0= -.23247011E+03  d E =-.250837E-21

Sb2O3, as DFT relaxed it:
Fd-3m (origin choice 1); a 11.103, b 11.103, c 11.103, α 90.0, β 90.0, γ 90.0
Sb 32e 0.134 0.366 0.134
O 48f 0.312 0.000 0.500
Sb has 3 O at 1.99 Å.

The relaxation of Sb2O3 on the coarser k-mesh, printed by the script:
step   energy/eV  volume/Å³  force/(eV/Å)  pressure/GPa  cycles
   1  -300.32886    376.588        0.0124         -1.72      21
   2  -300.39897    369.106        0.0054        -1.445      11
   3  -300.51516    350.725        0.0081        -0.575      14
   4  -300.52911     339.68        0.0449         0.238      11
   5  -300.53051    342.171        0.0068        -0.036      15

VASP's OSZICAR for Sb2O3, on the final 4×4×4 k-mesh:
       N       E                     dE             d eps       ncg     rms          rms(c)
DAV:   1    -0.301864282387E+03   -0.30186E+03   -0.16884E+01  3888   0.548E+01    0.750E+00
DAV:   2    -0.300506360639E+03    0.13579E+01   -0.32380E+00  3848   0.337E+01    0.273E+00
DAV:   3    -0.300540455993E+03   -0.34095E-01   -0.70527E-01  3784   0.500E+00    0.128E+00
DAV:   4    -0.300534126414E+03    0.63296E-02   -0.65235E-02  3592   0.500E+00    0.436E-01
DAV:   5    -0.300531897847E+03    0.22286E-02   -0.16045E-02  3928   0.172E+00    0.141E-01
DAV:   6    -0.300532004497E+03   -0.10665E-03   -0.23268E-03  3448   0.801E-01    0.801E-02
DAV:   7    -0.300532034280E+03   -0.29783E-04   -0.59640E-04  3808   0.238E-01    0.286E-02
DAV:   8    -0.300532004078E+03    0.30202E-04   -0.63620E-05  2456   0.176E-01    0.137E-02
DAV:   9    -0.300532003389E+03    0.68851E-06   -0.10358E-04  2832   0.778E-02    0.111E-02
DAV:  10    -0.300531999018E+03    0.43712E-05   -0.40091E-06  1592   0.691E-02
   1 F= -.30053200E+03 E0= -.30053200E+03  d E =-.390277E-26

MgSb2O6, as DFT relaxed it:
P42/mnm; a 4.655, b 4.655, c 9.259, α 90.0, β 90.0, γ 90.0
Mg 2a 0.000 0.000 0.000
Sb 4e 0.500 0.500 0.832
O 8j 0.698 0.698 0.671
O 4f 0.309 0.309 0.000
Mg has 6 O at 2.04–2.05 Å; Sb has 6 O at 1.98–2.00 Å.

The relaxation of MgSb2O6 on the coarser k-mesh, printed by the script:
step   energy/eV  volume/Å³  force/(eV/Å)  pressure/GPa  cycles
   1  -214.80223    202.717        0.0452        -1.585      13
   2  -214.81388    200.881        0.0165        -0.179      11
   3  -214.81397    200.668        0.0006         0.057      13

VASP's OSZICAR for MgSb2O6, on the final 5×5×3 k-mesh:
       N       E                     dE             d eps       ncg     rms          rms(c)
DAV:   1    -0.215655464833E+03   -0.21566E+03   -0.75214E+00  4392   0.563E+01    0.623E+00
DAV:   2    -0.214807141090E+03    0.84832E+00   -0.22042E+00  4192   0.463E+01    0.142E+00
DAV:   3    -0.214813802453E+03   -0.66614E-02   -0.50382E-01  4360   0.805E+00    0.109E+00
DAV:   4    -0.214814789330E+03   -0.98688E-03   -0.26815E-02  4368   0.241E+00    0.116E+00
DAV:   5    -0.214817156205E+03   -0.23669E-02   -0.60475E-03  4392   0.204E+00    0.306E-01
DAV:   6    -0.214815244942E+03    0.19113E-02   -0.54057E-03  4136   0.222E+00    0.527E-02
DAV:   7    -0.214815322641E+03   -0.77699E-04   -0.62293E-04  4336   0.299E-01    0.463E-02
DAV:   8    -0.214815326257E+03   -0.36161E-05   -0.16215E-05  2424   0.784E-02
   1 F= -.21481533E+03 E0= -.21481533E+03  d E =-.107535E-23

MgP2O6, as DFT relaxed it:
C2/c; a 9.620, b 8.761, c 4.972, α 90.0, β 108.0, γ 90.0
Mg 4e 0.000 0.109 0.750
P 8f 0.788 0.409 0.762
O 8f 0.852 0.254 0.805
O 8f 0.625 0.428 0.660
O 8f 0.145 0.503 0.453
Mg has 6 O at 1.99–2.12 Å; P has 4 O at 1.48–1.60 Å.

The relaxation of MgP2O6 on the coarser k-mesh, printed by the script:
step   energy/eV  volume/Å³  force/(eV/Å)  pressure/GPa  cycles
   1  -160.20465    203.274        0.0441        -1.642      10
   2  -160.21955    199.098        0.1267        -0.442      11
   3   -160.2231    197.674        0.0971         1.008      10
   4  -160.23067     199.54        0.0243        -0.029       9
   5  -160.23112    199.233        0.0028          0.01      10

VASP's OSZICAR for MgP2O6, on the final 5×4×4 k-mesh:
       N       E                     dE             d eps       ncg     rms          rms(c)
DAV:   1    -0.160286383834E+03   -0.16029E+03   -0.38495E+00  5896   0.214E+01    0.282E+00
DAV:   2    -0.160233522465E+03    0.52861E-01   -0.29288E-01  5712   0.854E+00    0.165E+00
DAV:   3    -0.160232770902E+03    0.75156E-03   -0.80491E-02  6216   0.225E+00    0.902E-01
DAV:   4    -0.160232315165E+03    0.45574E-03   -0.15689E-02  6408   0.192E+00    0.321E-01
DAV:   5    -0.160231110076E+03    0.12051E-02   -0.30119E-03  6352   0.963E-01    0.459E-02
DAV:   6    -0.160231222544E+03   -0.11247E-03   -0.10005E-03  5920   0.190E-01    0.625E-02
DAV:   7    -0.160231219036E+03    0.35070E-05   -0.32860E-05  4728   0.485E-02
   1 F= -.16023122E+03 E0= -.16023122E+03  d E =-.788101E-11

Sb2O5, as DFT relaxed it:
C2/c; a 12.671, b 4.794, c 5.437, α 90.0, β 103.8, γ 90.0
Sb 8f 0.138 0.241 0.279
O 8f 0.297 0.080 0.376
O 8f 0.398 0.413 0.053
O 4e 0.000 0.423 0.250
Sb has 6 O at 1.90–2.11 Å.

The relaxation of Sb2O5 on the coarser k-mesh, printed by the script:
step   energy/eV  volume/Å³  force/(eV/Å)  pressure/GPa  cycles
   1  -179.59622    162.099        0.0586        -1.848      20
   2  -179.60645    160.324        0.0152         0.002      12

VASP's OSZICAR for Sb2O5, on the final 5×5×4 k-mesh:
       N       E                     dE             d eps       ncg     rms          rms(c)
DAV:   1    -0.180161810815E+03   -0.18016E+03   -0.57554E+00 14436   0.474E+01    0.516E+00
DAV:   2    -0.179589080980E+03    0.57273E+00   -0.16484E+00 15956   0.350E+01    0.108E+00
DAV:   3    -0.179609159329E+03   -0.20078E-01   -0.43724E-01 15972   0.696E+00    0.126E+00
DAV:   4    -0.179609673228E+03   -0.51390E-03   -0.21371E-02 15764   0.184E+00    0.134E+00
DAV:   5    -0.179612932887E+03   -0.32597E-02   -0.54219E-03 15788   0.148E+00    0.544E-01
DAV:   6    -0.179608967607E+03    0.39653E-02   -0.15213E-02 14204   0.352E+00    0.476E-01
DAV:   7    -0.179609206385E+03   -0.23878E-03   -0.23996E-03 14908   0.421E-01    0.416E-01
DAV:   8    -0.179609264310E+03   -0.57925E-04   -0.18151E-04 13524   0.176E-01    0.563E-01
DAV:   9    -0.179609233295E+03    0.31015E-04   -0.20972E-04 13292   0.318E-01    0.154E-01
DAV:  10    -0.179609243662E+03   -0.10367E-04   -0.18023E-04 13396   0.181E-01    0.190E-02
DAV:  11    -0.179609241059E+03    0.26023E-05   -0.62512E-06  7436   0.597E-02
   1 F= -.17960924E+03 E0= -.17960924E+03  d E =-.415018E-19

O, as DFT relaxed it:
C2/m; a 5.628, b 3.272, c 4.215, α 90.0, β 121.6, γ 90.0
O 4i 0.521 0.500 0.156
O–O contacts of 1.21 Å.

The relaxation of O on the coarser k-mesh, printed by the script:
step  energy/eV  volume/Å³  force/(eV/Å)  pressure/GPa  cycles
   1    -11.602     37.096        1.6861          -3.3      19
   2   -11.6032     36.359        1.6812        -3.323      12
   3   -11.6108     32.084        1.4125         -2.62      13
   4  -11.61164     31.813        1.3278         3.004      12
   5  -11.62405     36.474        0.3525        -0.935      14
   6  -11.62739     34.811        0.1658        -0.515      12
   7  -11.62689     31.366        0.0635          0.44      13
   8  -11.63092     33.064        0.2554        -0.515      13
   9  -11.63252     32.194          0.31        -0.506      11
  10  -11.63317      32.34        0.2846         0.635      12
  11  -11.63546     32.888        0.1296        -0.302      12
  12  -11.63578     32.996        0.1049        -0.259      11
  13  -11.63597     33.188        0.0408        -0.013      12
  14  -11.63599     33.132        0.0681        -0.212      12
  15  -11.63602     33.067        0.0033        -0.077      12

VASP's OSZICAR for O, on the final 13×12×9 k-mesh:
       N       E                     dE             d eps       ncg     rms          rms(c)
DAV:   1     0.924235187546E+02    0.92424E+02   -0.59968E+03 53452   0.733E+02
DAV:   2    -0.907791549631E+01   -0.10150E+03   -0.86574E+02 66642   0.289E+02
DAV:   3    -0.157691580353E+02   -0.66912E+01   -0.65895E+01 77135   0.691E+01
DAV:   4    -0.158821616989E+02   -0.11300E+00   -0.11291E+00 70098   0.115E+01
DAV:   5    -0.158847937027E+02   -0.26320E-02   -0.26316E-02 74327   0.192E+00
DAV:   6    -0.158848735420E+02   -0.79839E-04   -0.79832E-04 71868   0.349E-01    0.607E+00
DAV:   7    -0.115517171239E+02    0.43332E+01   -0.76151E-01 62070   0.124E+01    0.411E+00
DAV:   8    -0.116418191329E+02   -0.90102E-01   -0.29687E-01 72993   0.553E+00    0.193E+00
DAV:   9    -0.116138669820E+02    0.27952E-01   -0.87754E-02 82262   0.281E+00    0.983E-01
DAV:  10    -0.116348087841E+02   -0.20942E-01   -0.29323E-02 63256   0.196E+00    0.320E-01
DAV:  11    -0.116356508221E+02   -0.84204E-03   -0.21245E-03 70067   0.524E-01    0.127E-01
DAV:  12    -0.116357506184E+02   -0.99796E-04   -0.32597E-04 62289   0.226E-01    0.687E-02
DAV:  13    -0.116358714025E+02   -0.12078E-03   -0.10593E-04 60684   0.107E-01    0.123E-02
DAV:  14    -0.116358758479E+02   -0.44454E-05   -0.63748E-06 76452   0.201E-02    0.783E-03
DAV:  15    -0.116358775286E+02   -0.16807E-05   -0.58867E-06 61994   0.245E-02    0.395E-03
DAV:  16    -0.116358774535E+02    0.75158E-07   -0.82432E-07 63200   0.829E-03
   1 F= -.11635877E+02 E0= -.11635877E+02  d E =-.857000E-19  mag=     2.0000

Mg3P2O8, as DFT relaxed it:
P21/c; a 5.074, b 8.154, c 8.801, α 90.0, β 121.2, γ 90.0
Mg 4e 0.491 0.857 0.393
Mg 2b 0.500 0.500 0.500
P 4e 0.840 0.805 0.803
O 4e 0.694 0.575 0.146
O 4e 0.686 0.866 0.241
O 4e 0.188 0.699 0.379
O 4e 0.765 0.855 0.945
Mg has 5 or 6 O at 1.96–2.13 Å; P has 4 O at 1.53–1.55 Å.

The relaxation of Mg3P2O8 on the coarser k-mesh, printed by the script:
step   energy/eV  volume/Å³  force/(eV/Å)  pressure/GPa  cycles
   1  -227.18361    316.685        0.0689        -1.439       8
   2  -227.21016    311.361        0.0123         -0.01       9

VASP's OSZICAR for Mg3P2O8, on the final 5×3×3 k-mesh:
       N       E                     dE             d eps       ncg     rms          rms(c)
DAV:   1    -0.227215546879E+03   -0.22722E+03   -0.46253E+00  4256   0.179E+01    0.237E+00
DAV:   2    -0.227213653157E+03    0.18937E-02   -0.13461E-01  4736   0.188E+00    0.171E+00
DAV:   3    -0.227211780672E+03    0.18725E-02   -0.34652E-02  4120   0.806E-01    0.413E-01
DAV:   4    -0.227211171448E+03    0.60922E-03   -0.22904E-03  4864   0.405E-01    0.126E-01
DAV:   5    -0.227211089514E+03    0.81934E-04   -0.10706E-03  4840   0.159E-01    0.720E-02
DAV:   6    -0.227211063382E+03    0.26132E-04   -0.16211E-04  4752   0.943E-02    0.899E-03
DAV:   7    -0.227211066556E+03   -0.31737E-05   -0.53351E-06  2400   0.202E-02
   1 F= -.22721107E+03 E0= -.22721107E+03  d E =-.276037E-19

The lowest states of the two searches for MgSbPO6, in the potential:
group  atoms  Å³/atom  meV/atom
P-1       18    11.44       0.0
P-1       18    11.44       0.0
P-1       18    11.06       9.0
P1        18    11.06      16.7
P21       18    11.80      34.3
P21       18    11.81      34.3
C2        18    11.42      37.3
P-1       18    12.96      42.5
P-1       18    11.91      46.6
P-1       18    11.34      46.8
P-1       18    11.34      46.8
P1        18    10.75      47.7

The lowest of them:
P-1; a 5.048, b 6.412, c 7.125, α 68.7, β 87.6, γ 73.8
Mg 2i 0.195 0.832 0.414
Sb 2i 0.201 0.145 0.958
P 2i 0.258 0.360 0.290
O 2i 0.146 0.164 0.425
O 2i 0.958 0.398 0.728
O 2i 0.079 0.940 0.851
O 2i 0.459 0.880 0.179
O 2i 0.733 0.635 0.931
O 2i 0.474 0.639 0.633
Mg has 5 O at 1.94–2.17 Å; Sb has 6 O at 1.93–2.01 Å; P has 4 O at 1.48–1.59 Å.

The lowest states of the two searches for Mg2SbPO7, in the potential:
group  atoms  Å³/atom  meV/atom
P-1       22    10.89       0.0
P-1       22    10.89       0.0
P-1       22    11.18      12.3
P-1       22    11.18      12.3
P1        22    10.92      16.4
P1        22    10.92      16.4
P1        22    11.32      19.9
P1        22    11.32      19.9
P1        22    10.95      21.2
P-1       22    11.21      21.5
P-1       22    11.21      21.5
P1        22    11.31      23.6

The lowest of them:
P-1; a 4.981, b 6.468, c 7.701, α 83.1, β 79.5, γ 80.6
Mg 2i 0.603 0.894 0.828
Mg 2i 0.202 0.695 0.658
Sb 2i 0.792 0.392 0.920
P 2i 0.261 0.203 0.591
O 2i 0.675 0.133 0.931
O 2i 0.160 0.187 0.418
O 2i 0.536 0.280 0.560
O 2i 0.074 0.327 0.082
O 2i 0.053 0.384 0.690
O 2i 0.469 0.577 0.841
O 2i 0.263 0.996 0.709
Mg has 6 O at 1.93–2.24 Å; Sb has 6 O at 1.85–2.06 Å; P has 4 O at 1.50–1.60 Å.

The lowest states of the two searches for MgSb2P2O11, in the potential:
group  atoms  Å³/atom  meV/atom
P1        16    11.44       0.0
P1        48    11.46       0.3
P1        48    11.45       0.3
C2        48    11.46       0.4
P21       32    11.45       0.4
C2        16    11.43       0.6
P1        32    11.78      12.6
P-1       32    12.72      24.7
P1        16    13.67      25.1
P1        32    13.33      27.8
P1        16    14.94      27.8
P1        16    14.55      29.7

The lowest of them:
P1; a 4.701, b 5.025, c 9.058, α 103.5, β 91.0, γ 117.2
Mg 0.466 0.802 0.138
Sb 0.495 0.003 0.515
Sb 0.244 0.485 0.737
P 0.784 0.544 0.321
P 0.001 0.952 0.927
O 0.297 0.260 0.549
O 0.603 0.494 0.172
O 0.699 0.221 0.350
O 0.895 0.036 0.076
O 0.789 0.235 0.699
O 0.160 0.720 0.318
O 0.193 0.765 0.938
O 0.203 0.746 0.626
O 0.246 0.247 0.883
O 0.713 0.744 0.800
O 0.711 0.746 0.453
Mg has 5 O at 1.98–2.29 Å; Sb has 6 O at 1.89–2.12 Å; P has 4 O at 1.49–1.59 Å.

The lowest states of the two searches for MgSb2P4O16, in the potential:
group  atoms  Å³/atom  meV/atom
P1        23    13.10       0.0
P1        46    12.85       1.0
P1        46    12.81       4.8
P-1       23    11.85      11.0
P-1       23    11.85      11.0
P1        23    12.35      11.6
P1        23    12.35      11.6
P1        23    12.35      15.3
P1        23    12.85      18.1
P1        46    13.67      33.4
P1        46    13.49      33.4
P1        23    12.93      35.2

The lowest of them:
P1; a 4.913, b 8.016, c 8.271, α 69.4, β 81.3, γ 89.1
Mg 0.630 0.201 0.112
Sb 0.996 0.523 0.514
Sb 0.383 0.860 0.929
P 0.438 0.532 0.786
P 0.558 0.512 0.257
P 0.928 0.123 0.770
P 0.086 0.904 0.221
O 0.743 0.576 0.694
O 0.252 0.466 0.339
O 0.325 0.713 0.794
O 0.696 0.355 0.236
O 0.410 0.389 0.959
O 0.568 0.668 0.080
O 0.893 0.268 0.594
O 0.147 0.768 0.397
O 0.877 0.193 0.913
O 0.372 0.997 0.109
O 0.734 0.961 0.794
O 0.038 0.802 0.094
O 0.277 0.481 0.663
O 0.699 0.586 0.375
O 0.223 0.052 0.753
O 0.868 0.020 0.254
Mg has 5 O at 1.91–2.10 Å; Sb has 6 O at 1.92–2.13 Å; P has 4 O at 1.47–1.59 Å.

The lowest states of the two searches for Mg2SbP3O11, in the potential:
group  atoms  Å³/atom  meV/atom
P1        17    11.70       0.0
P1        17    11.73       0.1
P1        17    11.67       3.9
P1        17    12.91      12.8
Cc        34    12.64      13.6
P21       34    12.93      20.8
P1        17    12.91      21.5
P1        17    12.66      22.0
P1        17    12.75      23.1
P1        17    14.02      26.1
P1        17    12.57      26.1
P1        17    13.74      31.3

The lowest of them:
P1; a 4.593, b 5.176, c 8.628, α 91.4, β 101.3, γ 98.1
Mg 0.665 0.328 0.531
Mg 0.930 0.190 0.884
Sb 0.005 0.736 0.178
P 0.571 0.179 0.175
P 0.134 0.906 0.595
P 0.484 0.629 0.845
O 0.742 0.301 0.055
O 0.568 0.387 0.299
O 0.248 0.053 0.090
O 0.978 0.639 0.537
O 0.941 0.084 0.660
O 0.592 0.436 0.745
O 0.724 0.952 0.254
O 0.385 0.871 0.750
O 0.757 0.793 0.960
O 0.235 0.516 0.925
O 0.305 0.041 0.481
Mg has 5 or 6 O at 1.96–2.32 Å; Sb has 3 O at 2.01–2.10 Å; P has 4 O at 1.49–1.62 Å.

The lowest states of the two searches for MgSbPO5, in the potential:
group  atoms  Å³/atom  meV/atom
P-1       16    11.90       0.0
P-1       16    11.90       0.0
P-1       16    12.47      17.6
P-1       16    12.48      17.6
P-1       16    12.92      20.4
P-1       16    12.92      20.4
C2/c      32    11.95      21.3
P1        32    12.06      21.6
P1        32    12.06      21.6
P-1       32    12.25      21.8
P1        32    12.06      21.9
P-1       16    13.37      22.9

The lowest of them:
P-1; a 5.146, b 6.479, c 6.603, α 110.4, β 107.4, γ 97.1
Mg 2i 0.172 0.130 0.780
Sb 2i 0.607 0.266 0.550
P 2i 0.158 0.682 0.885
O 2i 0.240 0.000 0.456
O 2i 0.921 0.575 0.279
O 2i 0.598 0.278 0.888
O 2i 0.267 0.828 0.773
O 2i 0.901 0.743 0.929
Mg has 6 O at 1.98–2.16 Å; Sb has 5 O at 1.98–2.32 Å; P has 4 O at 1.51–1.55 Å.

The lowest states of the two searches for SbPO5, in the potential:
group    atoms  Å³/atom  meV/atom
C2/c        14    12.14       0.0
C2/c        14    12.14       0.0
P-1         14    12.03       0.5
P-1         14    12.02       0.5
C2/c        14    11.69       3.1
C2/c        14    11.68       3.1
Pnma        28    11.82       3.9
Pnma        28    11.81       3.9
C2/c        28    11.77       4.1
C2/c        28    11.77       4.1
P-1         28    11.90       6.1
P212121     28    12.94      16.8

The lowest of them:
C2/c; a 6.723, b 8.023, c 7.001, α 90.0, β 115.8, γ 90.0
Sb 4a 0.000 0.000 0.000
P 4e 0.500 0.168 0.750
O 8f 0.592 0.723 0.127
O 8f 0.316 0.943 0.094
O 4e 0.500 0.409 0.250
Sb has 6 O at 1.90–1.99 Å; P has 4 O at 1.53 Å.

The lowest states of the two searches for Mg2P2O7, in the potential:
group  atoms  Å³/atom  meV/atom
P21/c     22    10.41       0.0
P21/c     22    10.41       0.0
P-1       22    10.66       1.3
P-1       22    10.66       1.3
C2/c      22    10.51       1.5
P1        22    10.51       1.5
P1        22    10.51       1.5
P-1       22    10.51       1.6
P-1       22    10.51       1.6
C2/m      11    10.51       1.6
C2/m      11    10.51       1.6
C2/c      22    10.23       1.7

The lowest of them:
P21/c; a 4.490, b 9.905, c 5.199, α 90.0, β 97.7, γ 90.0
Mg 4e 0.400 0.156 0.091
P 4e 0.857 0.112 0.656
O 2c 0.000 0.000 0.500
O 4e 0.884 0.798 0.236
O 4e 0.623 0.181 0.463
O 4e 0.709 0.458 0.366
Mg has 6 O at 2.03–2.23 Å; P has 4 O at 1.51–1.56 Å.
